# Tests for magnetic moments: Sc3Si2As3F32

The nominal charges in Sc3Si2As3F32 are Sc +3, Si +4, As +5 and F -1.

Our DFT code, spin-polarised r²SCAN, polymorph S20, seeded moments: parallel (some lines and columns)
Crystal: 40 atoms, lattice volume = 580.984 Å³
Starting moments: Σ|m| = 40 μB on 40 of 40 sites
SCF iter   1: F=-48226.512229 eV  dr2=2.35e1  M=0.000 μB ∫|m|=5.076 μB
SCF iter   2: F=-48234.741308 eV  dr2=8.30e0  M=0.000 μB ∫|m|=3.652 μB
SCF iter  10: F=-48237.240224 eV  dr2=2.25e-5  M=0.000 μB ∫|m|=0.023 μB
SCF iter  18: F=-48237.240259 eV  dr2=1.69e-12  M=0.000 μB ∫|m|=0.000 μB
SCF converged after 18 iterations
Magnetization: 0.0000 μB (155.0000 up, 155.0000 down)
Absolute magnetization: 0.0000 μB (∫|ρ↑−ρ↓|, with the PAW one-centre terms)
E sigma→0 (E₀):  -48237.240259 eV

Our DFT code, spin-polarised r²SCAN, polymorph S20, seeded moments: opposed 1 (some lines and columns)
Crystal: 40 atoms, lattice volume = 580.984 Å³
Starting moments: Σ|m| = 40 μB on 40 of 40 sites
SCF iter   1: F=-48223.533399 eV  dr2=2.52e1  M=0.000 μB ∫|m|=6.993 μB
SCF iter   2: F=-48234.148090 eV  dr2=8.16e0  M=0.000 μB ∫|m|=5.177 μB
SCF iter  10: F=-48237.240168 eV  dr2=1.87e-5  M=0.000 μB ∫|m|=0.042 μB
SCF iter  18: F=-48237.240259 eV  dr2=3.57e-12  M=0.000 μB ∫|m|=0.000 μB
SCF converged after 18 iterations
Magnetization: 0.0000 μB (155.0000 up, 155.0000 down)
Absolute magnetization: 0.0000 μB (∫|ρ↑−ρ↓|, with the PAW one-centre terms)
E sigma→0 (E₀):  -48237.240259 eV

Our DFT code, spin-polarised r²SCAN, polymorph S20, seeded moments: opposed 2 (some lines and columns)
Crystal: 40 atoms, lattice volume = 580.984 Å³
Starting moments: Σ|m| = 40 μB on 40 of 40 sites
SCF iter   1: F=-48224.258161 eV  dr2=2.47e1  M=0.000 μB ∫|m|=6.346 μB
SCF iter   2: F=-48234.243881 eV  dr2=8.20e0  M=0.000 μB ∫|m|=4.760 μB
SCF iter  10: F=-48237.240185 eV  dr2=3.21e-5  M=0.000 μB ∫|m|=0.034 μB
SCF iter  18: F=-48237.240259 eV  dr2=4.31e-12  M=0.000 μB ∫|m|=0.000 μB
SCF converged after 18 iterations
Magnetization: 0.0000 μB (155.0000 up, 155.0000 down)
Absolute magnetization: 0.0000 μB (∫|ρ↑−ρ↓|, with the PAW one-centre terms)
E sigma→0 (E₀):  -48237.240259 eV

Our DFT code, spin-polarised r²SCAN, polymorph S85, seeded moments: parallel (some lines and columns)
Crystal: 40 atoms, lattice volume = 567.006 Å³
Starting moments: Σ|m| = 40 μB on 40 of 40 sites
SCF iter   1: F=-48224.042616 eV  dr2=2.69e1  M=0.000 μB ∫|m|=5.136 μB
SCF iter   2: F=-48234.256626 eV  dr2=9.19e0  M=0.000 μB ∫|m|=3.659 μB
SCF iter  10: F=-48237.139989 eV  dr2=3.77e-5  M=0.000 μB ∫|m|=0.070 μB
SCF iter  18: F=-48237.140177 eV  dr2=1.40e-10  M=0.000 μB ∫|m|=0.000 μB
SCF converged after 18 iterations
Magnetization: 0.0000 μB (155.0000 up, 155.0000 down)
Absolute magnetization: 0.0000 μB (∫|ρ↑−ρ↓|, with the PAW one-centre terms)
E sigma→0 (E₀):  -48237.140177 eV

Our DFT code, spin-polarised r²SCAN, polymorph S85, seeded moments: opposed 1 (some lines and columns)
Crystal: 40 atoms, lattice volume = 567.006 Å³
Starting moments: Σ|m| = 40 μB on 40 of 40 sites
SCF iter   1: F=-48220.022260 eV  dr2=2.96e1  M=0.000 μB ∫|m|=7.351 μB
SCF iter   2: F=-48233.613619 eV  dr2=9.06e0  M=0.000 μB ∫|m|=5.268 μB
SCF iter  10: F=-48237.138389 eV  dr2=5.74e-5  M=0.000 μB ∫|m|=0.210 μB
SCF iter  18: F=-48237.140177 eV  dr2=2.72e-10  M=0.000 μB ∫|m|=0.000 μB
SCF converged after 18 iterations
Magnetization: 0.0000 μB (155.0000 up, 155.0000 down)
Absolute magnetization: 0.0000 μB (∫|ρ↑−ρ↓|, with the PAW one-centre terms)
E sigma→0 (E₀):  -48237.140177 eV

Our DFT code, spin-polarised r²SCAN, polymorph S85, seeded moments: opposed 2 (some lines and columns)
Crystal: 40 atoms, lattice volume = 567.006 Å³
Starting moments: Σ|m| = 40 μB on 40 of 40 sites
SCF iter   1: F=-48219.486172 eV  dr2=3.03e1  M=0.000 μB ∫|m|=7.061 μB
SCF iter   2: F=-48233.732374 eV  dr2=9.00e0  M=0.000 μB ∫|m|=4.951 μB
SCF iter  10: F=-48237.139532 eV  dr2=3.52e-5  M=0.000 μB ∫|m|=0.124 μB
SCF iter  18: F=-48237.140177 eV  dr2=2.40e-10  M=0.000 μB ∫|m|=0.000 μB
SCF converged after 18 iterations
Magnetization: 0.0000 μB (155.0000 up, 155.0000 down)
Absolute magnetization: 0.0000 μB (∫|ρ↑−ρ↓|, with the PAW one-centre terms)
E sigma→0 (E₀):  -48237.140177 eV

Our DFT code, spin-polarised r²SCAN, polymorph S95, seeded moments: parallel (some lines and columns)
Crystal: 40 atoms, lattice volume = 572.494 Å³
Starting moments: Σ|m| = 40 μB on 40 of 40 sites
SCF iter   1: F=-48224.829201 eV  dr2=2.59e1  M=0.000 μB ∫|m|=5.131 μB
SCF iter   2: F=-48234.327340 eV  dr2=9.01e0  M=0.000 μB ∫|m|=3.666 μB
SCF iter  10: F=-48237.103604 eV  dr2=3.68e-5  M=0.000 μB ∫|m|=0.054 μB
SCF iter  18: F=-48237.103725 eV  dr2=1.07e-10  M=0.000 μB ∫|m|=0.000 μB
SCF converged after 18 iterations
Magnetization: 0.0000 μB (155.0000 up, 155.0000 down)
Absolute magnetization: 0.0000 μB (∫|ρ↑−ρ↓|, with the PAW one-centre terms)
E sigma→0 (E₀):  -48237.103725 eV

Our DFT code, spin-polarised r²SCAN, polymorph S95, seeded moments: opposed 1 (some lines and columns)
Crystal: 40 atoms, lattice volume = 572.494 Å³
Starting moments: Σ|m| = 40 μB on 40 of 40 sites
SCF iter   1: F=-48220.777274 eV  dr2=2.86e1  M=0.000 μB ∫|m|=7.605 μB
SCF iter   2: F=-48233.653700 eV  dr2=8.88e0  M=0.000 μB ∫|m|=5.457 μB
SCF iter  10: F=-48237.103122 eV  dr2=3.52e-5  M=0.000 μB ∫|m|=0.122 μB
SCF iter  18: F=-48237.103725 eV  dr2=1.50e-10  M=0.000 μB ∫|m|=0.000 μB
SCF converged after 18 iterations
Magnetization: 0.0000 μB (155.0000 up, 155.0000 down)
Absolute magnetization: 0.0000 μB (∫|ρ↑−ρ↓|, with the PAW one-centre terms)
E sigma→0 (E₀):  -48237.103725 eV

Our DFT code, spin-polarised r²SCAN, polymorph S95, seeded moments: opposed 2 (some lines and columns)
Crystal: 40 atoms, lattice volume = 572.494 Å³
Starting moments: Σ|m| = 40 μB on 40 of 40 sites
SCF iter   1: F=-48222.442646 eV  dr2=2.72e1  M=0.000 μB ∫|m|=6.551 μB
SCF iter   2: F=-48233.784322 eV  dr2=8.93e0  M=0.000 μB ∫|m|=4.894 μB
SCF iter  10: F=-48237.103447 eV  dr2=3.66e-5  M=0.000 μB ∫|m|=0.079 μB
SCF iter  18: F=-48237.103725 eV  dr2=1.33e-10  M=0.000 μB ∫|m|=0.000 μB
SCF converged after 18 iterations
Magnetization: 0.0000 μB (155.0000 up, 155.0000 down)
Absolute magnetization: 0.0000 μB (∫|ρ↑−ρ↓|, with the PAW one-centre terms)
E sigma→0 (E₀):  -48237.103725 eV

Our DFT code, spin-polarised r²SCAN, polymorph S2, seeded moments: parallel (some lines and columns)
Crystal: 40 atoms, lattice volume = 581.135 Å³
Starting moments: Σ|m| = 40 μB on 40 of 40 sites
SCF iter   1: F=-48225.016809 eV  dr2=2.57e1  M=0.000 μB ∫|m|=5.124 μB
SCF iter   2: F=-48234.599408 eV  dr2=8.70e0  M=0.000 μB ∫|m|=3.661 μB
SCF iter   9: F=-48237.318750 eV  dr2=3.09e-5  M=0.000 μB ∫|m|=0.230 μB
SCF iter  17: F=-48237.320540 eV  dr2=5.54e-11  M=0.000 μB ∫|m|=0.000 μB
SCF converged after 17 iterations
Magnetization: 0.0000 μB (155.0000 up, 155.0000 down)
Absolute magnetization: 0.0000 μB (∫|ρ↑−ρ↓|, with the PAW one-centre terms)
E sigma→0 (E₀):  -48237.320540 eV

Our DFT code, spin-polarised r²SCAN, polymorph S2, seeded moments: opposed 1 (some lines and columns)
Crystal: 40 atoms, lattice volume = 581.135 Å³
Starting moments: Σ|m| = 40 μB on 40 of 40 sites
SCF iter   1: F=-48221.350090 eV  dr2=2.81e1  M=0.000 μB ∫|m|=6.971 μB
SCF iter   2: F=-48234.090086 eV  dr2=8.50e0  M=0.000 μB ∫|m|=5.028 μB
SCF iter  10: F=-48237.320426 eV  dr2=1.73e-5  M=0.000 μB ∫|m|=0.049 μB
SCF iter  18: F=-48237.320540 eV  dr2=3.63e-12  M=0.000 μB ∫|m|=0.000 μB
SCF converged after 18 iterations
Magnetization: 0.0000 μB (155.0000 up, 155.0000 down)
Absolute magnetization: 0.0000 μB (∫|ρ↑−ρ↓|, with the PAW one-centre terms)
E sigma→0 (E₀):  -48237.320540 eV

Our DFT code, spin-polarised r²SCAN, polymorph S2, seeded moments: opposed 2 (some lines and columns)
Crystal: 40 atoms, lattice volume = 581.135 Å³
Starting moments: Σ|m| = 40 μB on 40 of 40 sites
SCF iter   1: F=-48221.826428 eV  dr2=2.78e1  M=0.000 μB ∫|m|=6.532 μB
SCF iter   2: F=-48234.161253 eV  dr2=8.51e0  M=0.000 μB ∫|m|=4.778 μB
SCF iter  10: F=-48237.320430 eV  dr2=1.91e-5  M=0.000 μB ∫|m|=0.047 μB
SCF iter  18: F=-48237.320540 eV  dr2=3.38e-12  M=0.000 μB ∫|m|=0.000 μB
SCF converged after 18 iterations
Magnetization: 0.0000 μB (155.0000 up, 155.0000 down)
Absolute magnetization: 0.0000 μB (∫|ρ↑−ρ↓|, with the PAW one-centre terms)
E sigma→0 (E₀):  -48237.320540 eV

Our DFT code, spin-polarised r²SCAN, polymorph S3, seeded moments: parallel (some lines and columns)
Crystal: 40 atoms, lattice volume = 560.112 Å³
Starting moments: Σ|m| = 40 μB on 40 of 40 sites
SCF iter   1: F=-48223.087989 eV  dr2=2.82e1  M=0.078 μB ∫|m|=5.140 μB
SCF iter   2: F=-48234.134822 eV  dr2=9.53e0  M=0.000 μB ∫|m|=3.666 μB
SCF iter  10: F=-48237.300665 eV  dr2=3.12e-5  M=0.000 μB ∫|m|=0.034 μB
SCF iter  18: F=-48237.300721 eV  dr2=1.42e-10  M=0.000 μB ∫|m|=0.000 μB
SCF converged after 18 iterations
Magnetization: 0.0000 μB (155.0000 up, 155.0000 down)
Absolute magnetization: 0.0000 μB (∫|ρ↑−ρ↓|, with the PAW one-centre terms)
E sigma→0 (E₀):  -48237.300721 eV

Our DFT code, spin-polarised r²SCAN, polymorph S3, seeded moments: opposed 1 (some lines and columns)
Crystal: 40 atoms, lattice volume = 560.112 Å³
Starting moments: Σ|m| = 40 μB on 40 of 40 sites
SCF iter   1: F=-48219.764464 eV  dr2=3.02e1  M=0.000 μB ∫|m|=7.237 μB
SCF iter   2: F=-48233.522508 eV  dr2=9.39e0  M=0.000 μB ∫|m|=5.261 μB
SCF iter  10: F=-48237.300525 eV  dr2=2.70e-5  M=0.000 μB ∫|m|=0.065 μB
SCF iter  18: F=-48237.300721 eV  dr2=2.84e-10  M=0.000 μB ∫|m|=0.000 μB
SCF converged after 18 iterations
Magnetization: 0.0000 μB (155.0000 up, 155.0000 down)
Absolute magnetization: 0.0000 μB (∫|ρ↑−ρ↓|, with the PAW one-centre terms)
E sigma→0 (E₀):  -48237.300721 eV

Our DFT code, spin-polarised r²SCAN, polymorph S3, seeded moments: opposed 2 (some lines and columns)
Crystal: 40 atoms, lattice volume = 560.112 Å³
Starting moments: Σ|m| = 40 μB on 40 of 40 sites
SCF iter   1: F=-48219.577777 eV  dr2=3.06e1  M=0.000 μB ∫|m|=6.680 μB
SCF iter   2: F=-48233.688336 eV  dr2=9.36e0  M=0.000 μB ∫|m|=4.723 μB
SCF iter  10: F=-48237.300489 eV  dr2=3.03e-5  M=0.000 μB ∫|m|=0.070 μB
SCF iter  18: F=-48237.300721 eV  dr2=3.20e-10  M=0.000 μB ∫|m|=0.000 μB
SCF converged after 18 iterations
Magnetization: 0.0000 μB (155.0000 up, 155.0000 down)
Absolute magnetization: 0.0000 μB (∫|ρ↑−ρ↓|, with the PAW one-centre terms)
E sigma→0 (E₀):  -48237.300721 eV

Our DFT code, spin-polarised r²SCAN, polymorph S4, seeded moments: parallel (some lines and columns)
Crystal: 40 atoms, lattice volume = 586.542 Å³
Starting moments: Σ|m| = 40 μB on 40 of 40 sites
SCF iter   1: F=-48224.856430 eV  dr2=2.61e1  M=0.000 μB ∫|m|=5.115 μB
SCF iter   2: F=-48234.456420 eV  dr2=8.92e0  M=0.000 μB ∫|m|=3.653 μB
SCF iter  10: F=-48237.317499 eV  dr2=2.94e-5  M=0.000 μB ∫|m|=0.036 μB
SCF iter  18: F=-48237.317562 eV  dr2=2.93e-12  M=0.000 μB ∫|m|=0.000 μB
SCF converged after 18 iterations
Magnetization: 0.0000 μB (155.0000 up, 155.0000 down)
Absolute magnetization: 0.0000 μB (∫|ρ↑−ρ↓|, with the PAW one-centre terms)
E sigma→0 (E₀):  -48237.317562 eV

Our DFT code, spin-polarised r²SCAN, polymorph S4, seeded moments: opposed 1 (some lines and columns)
Crystal: 40 atoms, lattice volume = 586.542 Å³
Starting moments: Σ|m| = 40 μB on 40 of 40 sites
SCF iter   1: F=-48220.823312 eV  dr2=2.88e1  M=0.000 μB ∫|m|=7.164 μB
SCF iter   2: F=-48233.953228 eV  dr2=8.67e0  M=0.000 μB ∫|m|=5.132 μB
SCF iter  10: F=-48237.317412 eV  dr2=1.51e-5  M=0.000 μB ∫|m|=0.057 μB
SCF iter  18: F=-48237.317562 eV  dr2=5.69e-12  M=0.000 μB ∫|m|=0.000 μB
SCF converged after 18 iterations
Magnetization: 0.0000 μB (155.0000 up, 155.0000 down)
Absolute magnetization: 0.0000 μB (∫|ρ↑−ρ↓|, with the PAW one-centre terms)
E sigma→0 (E₀):  -48237.317562 eV

Our DFT code, spin-polarised r²SCAN, polymorph S4, seeded moments: opposed 2 (some lines and columns)
Crystal: 40 atoms, lattice volume = 586.542 Å³
Starting moments: Σ|m| = 40 μB on 40 of 40 sites
SCF iter   1: F=-48221.561659 eV  dr2=2.83e1  M=0.000 μB ∫|m|=6.409 μB
SCF iter   2: F=-48234.062026 eV  dr2=8.72e0  M=0.000 μB ∫|m|=4.606 μB
SCF iter  10: F=-48237.317447 eV  dr2=1.88e-5  M=0.000 μB ∫|m|=0.048 μB
SCF iter  18: F=-48237.317562 eV  dr2=3.66e-12  M=0.000 μB ∫|m|=0.000 μB
SCF converged after 18 iterations
Magnetization: 0.0000 μB (155.0000 up, 155.0000 down)
Absolute magnetization: 0.0000 μB (∫|ρ↑−ρ↓|, with the PAW one-centre terms)
E sigma→0 (E₀):  -48237.317562 eV

Our DFT code, spin-polarised r²SCAN, polymorph S5, seeded moments: parallel (some lines and columns)
Crystal: 40 atoms, lattice volume = 582.912 Å³
Starting moments: Σ|m| = 40 μB on 40 of 40 sites
SCF iter   1: F=-48224.734003 eV  dr2=2.63e1  M=0.000 μB ∫|m|=5.115 μB
SCF iter   2: F=-48234.442418 eV  dr2=8.97e0  M=0.000 μB ∫|m|=3.654 μB
SCF iter  10: F=-48237.322742 eV  dr2=2.62e-5  M=0.000 μB ∫|m|=0.029 μB
SCF iter  18: F=-48237.322788 eV  dr2=2.04e-12  M=0.000 μB ∫|m|=0.000 μB
SCF converged after 18 iterations
Magnetization: 0.0000 μB (155.0000 up, 155.0000 down)
Absolute magnetization: 0.0000 μB (∫|ρ↑−ρ↓|, with the PAW one-centre terms)
E sigma→0 (E₀):  -48237.322788 eV

Our DFT code, spin-polarised r²SCAN, polymorph S5, seeded moments: opposed 1 (some lines and columns)
Crystal: 40 atoms, lattice volume = 582.912 Å³
Starting moments: Σ|m| = 40 μB on 40 of 40 sites
SCF iter   1: F=-48221.309330 eV  dr2=2.84e1  M=0.000 μB ∫|m|=6.894 μB
SCF iter   2: F=-48233.918606 eV  dr2=8.77e0  M=0.000 μB ∫|m|=5.060 μB
SCF iter  10: F=-48237.322668 eV  dr2=2.01e-5  M=0.000 μB ∫|m|=0.050 μB
SCF iter  18: F=-48237.322788 eV  dr2=4.99e-12  M=0.000 μB ∫|m|=0.000 μB
SCF converged after 18 iterations
Magnetization: 0.0000 μB (155.0000 up, 155.0000 down)
Absolute magnetization: 0.0000 μB (∫|ρ↑−ρ↓|, with the PAW one-centre terms)
E sigma→0 (E₀):  -48237.322788 eV

Our DFT code, spin-polarised r²SCAN, polymorph S5, seeded moments: opposed 2 (some lines and columns)
Crystal: 40 atoms, lattice volume = 582.912 Å³
Starting moments: Σ|m| = 40 μB on 40 of 40 sites
SCF iter   1: F=-48220.953508 eV  dr2=2.89e1  M=0.000 μB ∫|m|=6.728 μB
SCF iter   2: F=-48234.020920 eV  dr2=8.73e0  M=0.000 μB ∫|m|=4.832 μB
SCF iter  10: F=-48237.322670 eV  dr2=1.88e-5  M=0.000 μB ∫|m|=0.049 μB
SCF iter  18: F=-48237.322788 eV  dr2=4.04e-12  M=0.000 μB ∫|m|=0.000 μB
SCF converged after 18 iterations
Magnetization: 0.0000 μB (155.0000 up, 155.0000 down)
Absolute magnetization: 0.0000 μB (∫|ρ↑−ρ↓|, with the PAW one-centre terms)
E sigma→0 (E₀):  -48237.322788 eV

Our DFT code, spin-polarised r²SCAN, polymorph S6, seeded moments: parallel (some lines and columns)
Crystal: 40 atoms, lattice volume = 580.790 Å³
Starting moments: Σ|m| = 40 μB on 40 of 40 sites
SCF iter   1: F=-48223.584878 eV  dr2=2.77e1  M=0.041 μB ∫|m|=5.135 μB
SCF iter   2: F=-48234.349386 eV  dr2=9.13e0  M=0.000 μB ∫|m|=3.658 μB
SCF iter  10: F=-48237.317003 eV  dr2=2.22e-5  M=0.000 μB ∫|m|=0.025 μB
SCF iter  18: F=-48237.317039 eV  dr2=2.43e-12  M=0.000 μB ∫|m|=0.000 μB
SCF converged after 18 iterations
Magnetization: 0.0000 μB (155.0000 up, 155.0000 down)
Absolute magnetization: 0.0000 μB (∫|ρ↑−ρ↓|, with the PAW one-centre terms)
E sigma→0 (E₀):  -48237.317039 eV

Our DFT code, spin-polarised r²SCAN, polymorph S6, seeded moments: opposed 1 (some lines and columns)
Crystal: 40 atoms, lattice volume = 580.790 Å³
Starting moments: Σ|m| = 40 μB on 40 of 40 sites
SCF iter   1: F=-48220.013053 eV  dr2=2.99e1  M=0.000 μB ∫|m|=6.997 μB
SCF iter   2: F=-48233.809541 eV  dr2=8.93e0  M=0.000 μB ∫|m|=5.078 μB
SCF iter  10: F=-48237.316919 eV  dr2=2.11e-5  M=0.000 μB ∫|m|=0.050 μB
SCF iter  18: F=-48237.317039 eV  dr2=4.49e-12  M=0.000 μB ∫|m|=0.000 μB
SCF converged after 18 iterations
Magnetization: 0.0000 μB (155.0000 up, 155.0000 down)
Absolute magnetization: 0.0000 μB (∫|ρ↑−ρ↓|, with the PAW one-centre terms)
E sigma→0 (E₀):  -48237.317039 eV

Our DFT code, spin-polarised r²SCAN, polymorph S6, seeded moments: opposed 2 (some lines and columns)
Crystal: 40 atoms, lattice volume = 580.790 Å³
Starting moments: Σ|m| = 40 μB on 40 of 40 sites
SCF iter   1: F=-48220.613901 eV  dr2=2.96e1  M=0.000 μB ∫|m|=6.338 μB
SCF iter   2: F=-48233.935795 eV  dr2=8.95e0  M=0.000 μB ∫|m|=4.623 μB
SCF iter  10: F=-48237.316918 eV  dr2=1.93e-5  M=0.000 μB ∫|m|=0.048 μB
SCF iter  18: F=-48237.317039 eV  dr2=5.54e-12  M=0.000 μB ∫|m|=0.000 μB
SCF converged after 18 iterations
Magnetization: 0.0000 μB (155.0000 up, 155.0000 down)
Absolute magnetization: 0.0000 μB (∫|ρ↑−ρ↓|, with the PAW one-centre terms)
E sigma→0 (E₀):  -48237.317039 eV

Our DFT code, spin-polarised r²SCAN, polymorph S7, seeded moments: parallel (some lines and columns)
Crystal: 40 atoms, lattice volume = 577.101 Å³
Starting moments: Σ|m| = 40 μB on 40 of 40 sites
SCF iter   1: F=-48225.119306 eV  dr2=2.56e1  M=0.000 μB ∫|m|=5.116 μB
SCF iter   2: F=-48234.598014 eV  dr2=8.66e0  M=0.000 μB ∫|m|=3.660 μB
SCF iter  10: F=-48237.287125 eV  dr2=1.89e-5  M=0.000 μB ∫|m|=0.015 μB
SCF iter  18: F=-48237.287146 eV  dr2=1.16e-12  M=0.000 μB ∫|m|=0.000 μB
SCF converged after 18 iterations
Magnetization: 0.0000 μB (155.0000 up, 155.0000 down)
Absolute magnetization: 0.0000 μB (∫|ρ↑−ρ↓|, with the PAW one-centre terms)
E sigma→0 (E₀):  -48237.287146 eV

Our DFT code, spin-polarised r²SCAN, polymorph S7, seeded moments: opposed 1 (some lines and columns)
Crystal: 40 atoms, lattice volume = 577.101 Å³
Starting moments: Σ|m| = 40 μB on 40 of 40 sites
SCF iter   1: F=-48221.691786 eV  dr2=2.77e1  M=0.000 μB ∫|m|=7.195 μB
SCF iter   2: F=-48234.042811 eV  dr2=8.50e0  M=0.000 μB ∫|m|=5.208 μB
SCF iter  10: F=-48237.287036 eV  dr2=1.69e-5  M=0.000 μB ∫|m|=0.049 μB
SCF iter  18: F=-48237.287146 eV  dr2=5.21e-12  M=0.000 μB ∫|m|=0.000 μB
SCF converged after 18 iterations
Magnetization: 0.0000 μB (155.0000 up, 155.0000 down)
Absolute magnetization: 0.0000 μB (∫|ρ↑−ρ↓|, with the PAW one-centre terms)
E sigma→0 (E₀):  -48237.287146 eV

Our DFT code, spin-polarised r²SCAN, polymorph S7, seeded moments: opposed 2 (some lines and columns)
Crystal: 40 atoms, lattice volume = 577.101 Å³
Starting moments: Σ|m| = 40 μB on 40 of 40 sites
SCF iter   1: F=-48222.300768 eV  dr2=2.73e1  M=0.000 μB ∫|m|=6.503 μB
SCF iter   2: F=-48234.108395 eV  dr2=8.53e0  M=0.000 μB ∫|m|=4.792 μB
SCF iter  10: F=-48237.287053 eV  dr2=2.14e-5  M=0.000 μB ∫|m|=0.042 μB
SCF iter  18: F=-48237.287146 eV  dr2=3.28e-12  M=0.000 μB ∫|m|=0.000 μB
SCF converged after 18 iterations
Magnetization: 0.0000 μB (155.0000 up, 155.0000 down)
Absolute magnetization: 0.0000 μB (∫|ρ↑−ρ↓|, with the PAW one-centre terms)
E sigma→0 (E₀):  -48237.287146 eV

Our DFT code, spin-polarised r²SCAN, polymorph S8, seeded moments: parallel (some lines and columns)
Crystal: 40 atoms, lattice volume = 585.584 Å³
Starting moments: Σ|m| = 40 μB on 40 of 40 sites
SCF iter   1: F=-48224.754931 eV  dr2=2.62e1  M=0.000 μB ∫|m|=5.120 μB
SCF iter   2: F=-48234.442717 eV  dr2=8.95e0  M=0.000 μB ∫|m|=3.653 μB
SCF iter  10: F=-48237.320668 eV  dr2=2.97e-5  M=0.000 μB ∫|m|=0.034 μB
SCF iter  18: F=-48237.320729 eV  dr2=3.32e-12  M=0.000 μB ∫|m|=0.000 μB
SCF converged after 18 iterations
Magnetization: 0.0000 μB (155.0000 up, 155.0000 down)
Absolute magnetization: 0.0000 μB (∫|ρ↑−ρ↓|, with the PAW one-centre terms)
E sigma→0 (E₀):  -48237.320729 eV

Our DFT code, spin-polarised r²SCAN, polymorph S8, seeded moments: opposed 1 (some lines and columns)
Crystal: 40 atoms, lattice volume = 585.584 Å³
Starting moments: Σ|m| = 40 μB on 40 of 40 sites
SCF iter   1: F=-48221.277395 eV  dr2=2.84e1  M=0.000 μB ∫|m|=6.901 μB
SCF iter   2: F=-48233.927996 eV  dr2=8.73e0  M=0.000 μB ∫|m|=5.059 μB
SCF iter  10: F=-48237.320603 eV  dr2=1.76e-5  M=0.000 μB ∫|m|=0.051 μB
SCF iter  18: F=-48237.320729 eV  dr2=4.40e-12  M=0.000 μB ∫|m|=0.000 μB
SCF converged after 18 iterations
Magnetization: 0.0000 μB (155.0000 up, 155.0000 down)
Absolute magnetization: 0.0000 μB (∫|ρ↑−ρ↓|, with the PAW one-centre terms)
E sigma→0 (E₀):  -48237.320729 eV

Our DFT code, spin-polarised r²SCAN, polymorph S8, seeded moments: opposed 2 (some lines and columns)
Crystal: 40 atoms, lattice volume = 585.584 Å³
Starting moments: Σ|m| = 40 μB on 40 of 40 sites
SCF iter   1: F=-48220.928271 eV  dr2=2.89e1  M=0.000 μB ∫|m|=6.650 μB
SCF iter   2: F=-48234.037923 eV  dr2=8.71e0  M=0.000 μB ∫|m|=4.719 μB
SCF iter  10: F=-48237.320586 eV  dr2=1.59e-5  M=0.000 μB ∫|m|=0.055 μB
SCF iter  18: F=-48237.320729 eV  dr2=4.00e-12  M=0.000 μB ∫|m|=0.000 μB
SCF converged after 18 iterations
Magnetization: 0.0000 μB (155.0000 up, 155.0000 down)
Absolute magnetization: 0.0000 μB (∫|ρ↑−ρ↓|, with the PAW one-centre terms)
E sigma→0 (E₀):  -48237.320729 eV
